# A shear to the peak of the stress for S420: KV12Ag2Au9O36

Its self-consistent runs, the preliminary ones and those for corrections included. Energies and band edges depend on the program, functional, cutoff and k-points. A gap that is reported also takes in k-points off these meshes
| Program | Functional | Cutoff (eV) | Cell | Å³/atom | k-points | Energy (eV) | Band edges on its mesh (eV) | Pressure (GPa) | Largest force (eV/Å) |
| --- | --- | --- | --- | --- | --- | --- | --- | --- | --- |
| Our DFT code | r2scan+rvv10 | 500 | K1Ag2Au9V12O36 | 15.270 | 7 | −190657.42128 | 6.8058 8.1395 | −0.001 | 0.0053 |
| Our DFT code | r2scan+rvv10 | 500 | K1Ag2Au9V12O36 | 15.270 | 31 | −190657.42114 | 6.8105 8.1435 | −0.001 | 0.0052 |
| Our DFT code | r2scan+rvv10 | 500 | K1Ag2Au9V12O36 | 15.270 | 10 | −190657.41503 | 6.7865 8.1611 | 0.091 | 0.0015 |
| Our DFT code | r2scan+rvv10 | 500 | K1Ag2Au9V12O36 | 15.422 | 10 | −190657.40761 | 6.6436 8.0194 | −0.323 | 0.0009 |
| Our DFT code | r2scan+rvv10 | 500 | K1Ag2Au9V12O36 | 15.422 | 10 | −190657.39067 | 6.6318 8.0311 | −0.343 | 0.0015 |
| Our DFT code | r2scan+rvv10 | 500 | K1Ag2Au9V12O36 | 15.422 | 10 | −190657.41043 | 6.6423 8.0205 | −0.278 | 0.0016 |
| Our DFT code | r2scan+rvv10 | 500 | K1Ag2Au9V12O36 | 15.270 | 10 | −190657.40359 | 6.7847 8.1686 | 0.087 | 0.0005 |
| Our DFT code | r2scan+rvv10 | 500 | K1Ag2Au9V12O36 | 15.270 | 10 | −190657.41444 | 6.7937 8.1564 | 0.061 | 0.0008 |
| Our DFT code | r2scan+rvv10 | 500 | K1Ag2Au9V12O36 | 15.305 | 10 | −190657.41825 | 6.7559 8.1226 | −0.003 | 0.0007 |
| Our DFT code | r2scan+rvv10 | 500 | K1Ag2Au9V12O36 | 15.303 | 10 | −190657.41825 | 6.7581 8.1242 | 0.000 | 0.0019 |
| Our DFT code | r2scan+rvv10 | 500 | K1Ag2Au9V12O36 | 15.402 | 10 | −190657.37210 | 6.6247 8.0481 | −0.002 | 0.0009 |
| Our DFT code | r2scan+rvv10 | 500 | K1Ag2Au9V12O36 | 15.401 | 10 | −190657.37220 | 6.6253 8.0495 | −0.001 | 0.0010 |
| Our DFT code | r2scan+rvv10 | 500 | K1Ag2Au9V12O36 | 15.532 | 10 | −190657.21862 | 6.4949 7.9555 | −0.036 | 0.0012 |
| Our DFT code | r2scan+rvv10 | 500 | K1Ag2Au9V12O36 | 15.508 | 10 | −190657.21699 | 6.5114 7.9760 | −0.008 | 0.0010 |
| Our DFT code | r2scan+rvv10 | 500 | K1Ag2Au9V12O36 | 15.509 | 10 | −190657.21784 | 6.5122 7.9752 | 0.001 | 0.0010 |
| Our DFT code | r2scan+rvv10 | 500 | K1Ag2Au9V12O36 | 15.616 | 10 | −190656.95621 | 6.4124 7.9056 | −0.046 | 0.0020 |
| Our DFT code | r2scan+rvv10 | 500 | K1Ag2Au9V12O36 | 15.591 | 10 | −190656.95479 | 6.4311 7.9283 | 0.003 | 0.0018 |
| Our DFT code | r2scan+rvv10 | 500 | K1Ag2Au9V12O36 | 15.592 | 10 | −190656.95417 | 6.4298 7.9278 | 0.003 | 0.0021 |
| Our DFT code | r2scan+rvv10 | 500 | K1Ag2Au9V12O36 | 15.671 | 10 | −190656.57930 | 6.3425 7.8753 | −0.031 | 0.0012 |
| Our DFT code | r2scan+rvv10 | 500 | K1Ag2Au9V12O36 | 15.662 | 10 | −190656.58630 | 6.3501 7.8828 | 0.015 | 0.0021 |
| Our DFT code | r2scan+rvv10 | 500 | K1Ag2Au9V12O36 | 15.662 | 10 | −190656.58143 | 6.3473 7.8844 | 0.001 | 0.0011 |
| Our DFT code | r2scan+rvv10 | 500 | K1Ag2Au9V12O36 | 15.728 | 10 | −190656.09360 | 6.2706 7.8404 | 0.010 | 0.0008 |
| Our DFT code | r2scan+rvv10 | 500 | K1Ag2Au9V12O36 | 15.741 | 10 | −190656.10397 | 6.2614 7.8295 | 0.017 | 0.0020 |
| Our DFT code | r2scan+rvv10 | 500 | K1Ag2Au9V12O36 | 15.746 | 10 | −190656.09939 | 6.2562 7.8254 | 0.008 | 0.0014 |
| Our DFT code | r2scan+rvv10 | 500 | K1Ag2Au9V12O36 | 15.823 | 10 | −190655.52343 | 6.1858 7.7691 | 0.101 | 0.0014 |
| Our DFT code | r2scan+rvv10 | 500 | K1Ag2Au9V12O36 | 15.890 | 10 | −190655.53901 | 6.1433 7.7158 | 0.043 | 0.0014 |
| Our DFT code | r2scan+rvv10 | 500 | K1Ag2Au9V12O36 | 15.915 | 10 | −190655.54075 | 6.1248 7.6946 | 0.011 | 0.0012 |
| Our DFT code | r2scan+rvv10 | 500 | K1Ag2Au9V12O36 | 16.068 | 10 | −190654.97175 | 6.0171 7.5717 | 0.160 | 0.0007 |
| Our DFT code | r2scan+rvv10 | 500 | K1Ag2Au9V12O36 | 16.159 | 10 | −190654.99341 | 5.9575 7.4977 | 0.033 | 0.0017 |
| Our DFT code | r2scan+rvv10 | 500 | K1Ag2Au9V12O36 | 16.187 | 10 | −190655.00518 | 5.9371 7.4750 | −0.019 | 0.0014 |
| Our DFT code | r2scan+rvv10 | 500 | K1Ag2Au9V12O36 | 16.176 | 10 | −190655.00365 | 5.9449 7.4836 | −0.008 | 0.0023 |
| Our DFT code | r2scan+rvv10 | 500 | K1Ag2Au9V12O36 | 15.833 | 10 | −190655.82629 | 6.1861 7.7583 | −0.009 | 0.0009 |
| Our DFT code | r2scan+rvv10 | 500 | K1Ag2Au9V12O36 | 16.048 | 10 | −190655.26093 | 6.0304 7.5892 | −0.030 | 0.0013 |
| Our DFT code | r2scan+rvv10 | 500 | K1Ag2Au9V12O36 | 16.026 | 10 | −190655.26049 | 6.0408 7.6067 | −0.004 | 0.0007 |
| Our DFT code | r2scan+rvv10 | 500 | K1Ag2Au9V12O36 | 16.024 | 10 | −190655.25944 | 6.0437 7.6087 | 0.001 | 0.0013 |
